# Excerpts of the magnetic runs: NaCr3Cl8O (part 3 of 3)

These runs are our DFT code's, and start from VASP's structure. Unless another functional is named they are based on r²SCAN, with a Hubbard U where the polymorph has one.

The nominal charges in NaCr3Cl8O are Na +1, Cr +3, Cl -1 and O -2.




Classical Monte Carlo on the fitted couplings, without anisotropy, polymorph S22. The order parameter m is the root of the spins' share in their strongest wavevector, and the other columns are the largest cell's. χ is from the net moment's mean square with nothing subtracted, so in a cell with a net moment it grows with the cell
T (K)  m, 432 spins  m, 1536 spins  m, 3456 spins  C (k_B a spin)  χ (μB/T a spin)  net moment / saturation  wavevector
7.11   0.875         0.923          0.912          0.99            596              0.912                    0 0 0
9.44   0.872         0.894          0.889          1.00            427              0.889                    0 0 0
11.7   0.823         0.854          0.847          0.88            313              0.846                    0 0 0
15.5   0.750         0.794          0.788          1.15            204              0.788                    0 0 0
20     0.703         0.695          0.728          1.21            135              0.728                    0 0 0
25.4   0.604         0.665          0.630          1.22            79.6             0.629                    0 0 0
33.7   0.507         0.451          0.410          1.65            24.7             0.400                    0 0 0
44.8   0.377         0.234          0.165          1.49            1.39             0.105                    0 0.083 0
55.4   0.277         0.164          0.114          1.01            0.313            0.054                    0 0.083 0
73.5   0.238         0.138          0.096          0.56            0.0967           0.034                    0 0.083 0
90.8   0.223         0.129          0.088          0.50            0.056            0.029                    0.083 0.917 0

Peaks in that Monte Carlo, polymorph S22
spins  peak of m's variance (K)  maximum of smoothed C (K)  its height (k_B a spin)
432    23.54                     41.7                       1.57
1536   29.41                     38.9                       1.48
3456   23.23                     41.7                       1.50
peak of m's variance for 8 sets of couplings drawn from the fit's errors, each cooled through half as many temperatures, 432 spins (K): 18.29, 28.99, 36.75, 18.68, 17.71, 36.8, 28.94, 24.19
their standard deviation (K): 7.88
m at the lowest temperature (2 K), from the smallest cell to the largest: 0.969, 0.975, 0.976
the largest cell's strongest wavevector at the 38 temperatures below the peak: 0 0 0 at 38
its highest m there: 0.976

The lowest order after its own relaxation in r²SCAN+U+D4, polymorph S22
state         atoms  volume (Å³ an atom)  space group  E (eV)       gap (eV)  moments (μB)
lowest order  26     21.216               P1           -41775.4358  1.167     Cr +2.83,+2.42,+2.44,+2.44,+2.85,+2.42


Our DFT code, the lowest of the runs with spin–orbit coupling, polymorph S22. Fully relativistic potentials give this energy a zero of its own.
  R²SCAN+U gives a shell that isn't half full too little orbital moment, in an f shell by several times, so its orbital and total
  moments here are unreliable
Magnetization: |M| = 17.9952 μB,  M = (-3.2032, +16.8061, -5.5789) μB
E sigma→0 (E₀):  -41761.252383 eV
--- Hubbard shell moments (per corrected site; Tr N in electrons; μ in μ_B) ---
  shell 0 (Cr): Tr N=4.3826  μ_S=(-0.5533, +2.9027, -0.9635)  μ_L=(+0.0028, -0.0170, +0.0060)  μ=(-0.5505, +2.8857, -0.9574)
  shell 1 (Cr): Tr N=4.3270  μ_S=(-0.5357, +2.8114, -0.9333)  μ_L=(+0.0049, -0.0225, +0.0079)  μ=(-0.5307, +2.7889, -0.9254)
  shell 2 (Cr): Tr N=4.3336  μ_S=(-0.5374, +2.8185, -0.9355)  μ_L=(+0.0047, -0.0221, +0.0082)  μ=(-0.5327, +2.7964, -0.9273)
  shell 3 (Cr): Tr N=4.3293  μ_S=(-0.5370, +2.8165, -0.9348)  μ_L=(+0.0041, -0.0220, +0.0082)  μ=(-0.5330, +2.7944, -0.9266)
  shell 4 (Cr): Tr N=4.3781  μ_S=(-0.5533, +2.9027, -0.9635)  μ_L=(+0.0034, -0.0170, +0.0059)  μ=(-0.5499, +2.8857, -0.9577)
  (the other shells' lines are left out)



Our DFT code, high-frequency dielectric tensor by linear response in HSE06, polymorph S22, and the hybrid's share of exact exchange
  3.734    0.046   -0.038
  0.046    2.924    0.012
 -0.038    0.012    3.749
3 / trace = 3 / 10.407 = 0.288
Our DFT code warned that the k-mesh looks too coarse for this response.

On the structure relaxed in r2SCAN+EpsX+D4, polymorph S22 (26 atoms, P1, 20.674 Å³ an atom). The gaps are between the points of a coarse k-mesh, and so are upper limits
method and order              E (eV)        gap (eV)  net moment (μB)  moments (μB)
r2SCAN+EpsX+D4, lowest order  -41774.13767  4.219     18.0             Cr +2.74,+2.35,+2.37,+2.37,+2.75,+2.35
HSE06+D4, lowest order        -41689.53376  2.468     18.0             Cr +2.71,+2.33,+2.34,+2.34,+2.73,+2.32

The lowest order's own cell after that relaxation, and its moments over 0.3 μB, polymorph S22
a =   5.8498  -0.0168   0.0054  (Å; length 5.850)
b =  -0.3503   5.9546  -0.0029  (Å; length 5.965)
c =  -2.3767  -0.9679  15.4319  (Å; length 15.644)
element  fractional position   moment (μB)
Cr       0.9716 0.1382 0.2401  +2.73
Cr       0.6437 0.1480 0.5637  +2.35
Cr       0.0488 0.1498 0.4645  +2.37
Cr       0.7268 0.1432 0.7954  +2.37
Cr       0.4219 0.1312 0.1253  +2.75
Cr       0.3248 0.1366 0.8960  +2.35

Starting structure, polymorph S29, as r²SCAN+rVV10 relaxed it
atoms  volume (Å³ an atom)
26     20.695

Our DFT code, linear response in r²SCAN+U, polymorph S29, in a first state, with U in = Cr 4.0 eV, cell repeated 2×1×1
Crystal: 52 atoms, lattice volume = 1076.162 Å³
Cr (atom 20 and its equivalents): n₀ = 4.3475, χ₀ = -0.2749 eV⁻¹, χ = -0.1397 eV⁻¹, U = 3.522 eV
Cr (atom 21 and its equivalents): n₀ = 4.3478, χ₀ = -0.2758 eV⁻¹, χ = -0.1398 eV⁻¹, U = 3.524 eV
Cr (atom 22 and its equivalents): n₀ = 4.3293, χ₀ = -0.2756 eV⁻¹, χ = -0.1398 eV⁻¹, U = 3.524 eV
Cr (atom 23 and its equivalents): n₀ = 4.3881, χ₀ = -0.2885 eV⁻¹, χ = -0.1425 eV⁻¹, U = 3.550 eV
Cr (atom 24 and its equivalents): n₀ = 4.3360, χ₀ = -0.2750 eV⁻¹, χ = -0.1396 eV⁻¹, U = 3.526 eV
Cr (atom 25 and its equivalents): n₀ = 4.3906, χ₀ = -0.2876 eV⁻¹, χ = -0.1424 eV⁻¹, U = 3.546 eV

Our DFT code, linear response in r²SCAN+U, polymorph S29, in the lowest state of the search below, with U in = Cr 3.53 eV, cell repeated 2×1×1
Crystal: 52 atoms, lattice volume = 1076.162 Å³
Cr (atom 20 and its equivalents): n₀ = 4.3617, χ₀ = -0.2795 eV⁻¹, χ = -0.1410 eV⁻¹, U = 3.512 eV
Cr (atom 21 and its equivalents): n₀ = 4.3619, χ₀ = -0.2804 eV⁻¹, χ = -0.1412 eV⁻¹, U = 3.515 eV
Cr (atom 22 and its equivalents): n₀ = 4.3435, χ₀ = -0.2802 eV⁻¹, χ = -0.1411 eV⁻¹, U = 3.514 eV
Cr (atom 23 and its equivalents): n₀ = 4.4009, χ₀ = -0.2928 eV⁻¹, χ = -0.1439 eV⁻¹, U = 3.535 eV
Cr (atom 24 and its equivalents): n₀ = 4.3502, χ₀ = -0.2795 eV⁻¹, χ = -0.1409 eV⁻¹, U = 3.517 eV
Cr (atom 25 and its equivalents): n₀ = 4.4033, χ₀ = -0.2919 eV⁻¹, χ = -0.1437 eV⁻¹, U = 3.531 eV

U by element, polymorph S29. The U used comes from the state before the last search, as the mean over that element's sites, and the last column is how far it moves when recalculated in that search's lowest state
element  U used (eV)  from             change (eV)
Cr       3.53         linear response  -0.01

Occupation-matrix control in r²SCAN+U, polymorph S29, Cr with 3 electrons: 12 of 12 starts converged, and the lowest 10 end within 1 meV an ion of each other
above lowest (eV an ion)  gap (eV)  moments (μB)
0.0000                    1.54      Cr |m| 2.40 to 2.81

Our DFT code, U-ramping in r²SCAN+U, polymorph S29 (some columns)
ramp step   1: up U = 0.0000 eV  F+E_penalty+E_count = -41784.73036870 eV  (n_scf = 21, accepted)
ramp step   2: up U = 0.2500 eV  F+E_penalty+E_count = -41783.86287617 eV  (n_scf = 12, accepted)
ramp step   3: up U = 0.5000 eV  F+E_penalty+E_count = -41783.00096903 eV  (n_scf = 12, accepted)
ramp step   4: up U = 1.0000 eV  F+E_penalty+E_count = -41781.29362901 eV  (n_scf = 12, accepted)
ramp step   5: up U = 1.5000 eV  F+E_penalty+E_count = -41779.60787536 eV  (n_scf = 12, accepted)
ramp step   6: up U = 2.2500 eV  F+E_penalty+E_count = -41777.11896460 eV  (n_scf = 14, accepted)
ramp step   7: up U = 3.0000 eV  F+E_penalty+E_count = -41774.67699544 eV  (n_scf = 15, accepted)
ramp step   8: up U = 3.5300 eV  F+E_penalty+E_count = -41772.97935527 eV  (n_scf = 14, accepted)

The routes to the ground state at that U, polymorph S29. Each is named for its start, which the run is free to leave. The fillings tried have the nominal charge's count of electrons, or one within an electron of it. Where none of them beat the state that the search began with, an element's lowest filling is that state's
route                          E (eV)        gap (eV)  moments (μB)
lowest of all                  -41772.97936  1.541     Cr +2.40,+2.40,+2.40,+2.81,+2.40,+2.81
each element's lowest filling  -41772.97935  1.541     Cr +2.40,+2.40,+2.40,+2.81,+2.40,+2.81
Our code's search              -41772.97935  1.542     Cr +2.40,+2.40,+2.40,+2.81,+2.40,+2.81
U-ramping                      -41772.97936  1.541     Cr +2.40,+2.40,+2.40,+2.81,+2.40,+2.81

Unlike fillings after relaxation of the cell and atoms in r²SCAN+U+D4, polymorph S29. The spin orders are calculated on filling 1
state      atoms  volume (Å³ an atom)  space group  E (eV)        gap (eV)  moments (μB)
filling 1  26     21.327               P1           -41775.41118  1.461     Cr +2.43,+2.43,+2.43,+2.85,+2.43,+2.85
filling 2  26     21.29                P1           -41774.14712  1.462     Cr +2.43,+2.43,+2.43,+0.98,+2.43,+2.84
filling 3  26     21.122               P1           -41768.12368  1.941     Cr +0.79,+0.78,+0.83,+0.95,+0.83,+0.96

The same in HSE06+D4, polymorph S29
state      E (eV)        gap (eV)  moments (μB)
filling 1  -41689.36715  2.681     Cr +2.38,+2.38,+2.38,+2.77,+2.38,+2.77
filling 2  -41688.25388  2.585     Cr +2.38,+2.38,+2.38,+0.94,+2.38,+2.76
filling 3  -41683.06893  2.914     Cr +0.78,+0.77,+0.81,+0.93,+0.80,+0.93

The primitive cell to which the supercells and wavevectors below refer, and its spins, polymorph S29
a =   5.9057   0.0025   0.0029  (Å; length 5.906)
b =  -0.4143   6.5267   0.0027  (Å; length 6.540)
c =  -2.0493  -0.5759  14.3845  (Å; length 14.541)
element  fractional position   moment (μB)
Cr       0.5514 0.0899 0.1047  +2.44
Cr       0.8725 0.7628 0.7726  +2.43
Cr       0.4659 0.8567 0.8734  +2.44
Cr       0.7932 0.5315 0.5472  +2.85
Cr       0.1489 0.1871 0.2066  +2.43
Cr       0.2433 0.4153 0.4328  +2.85

Collinear spin orders in r²SCAN+U, polymorph S29: the lowest 14 of 37, each against parallel spins in its own supercell (rows of the matrix on the primitive cell)
supercell    spins         above parallel (meV a primitive cell)  gap (eV)
100/011/002  uuuuuudddddd  0.815                                  1.46
100/020/001  uuuuuudddddd  10.324                                 1.47
100/010/001  udduuu        23.181                                 1.45
100/010/001  udddud        23.547                                 1.46
100/020/001  uddduuduuudd  26.857                                 1.45
100/010/001  uuudud        27.391                                 1.46
101/011/002  uuuuuudddddd  35.849                                 1.51
100/010/001  uddduu        36.109                                 1.47
100/020/001  uuududdddudu  36.887                                 1.48
200/010/001  uddduuduuudd  43.146                                 1.51
101/011/002  uddduuduuudd  43.702                                 1.51
100/020/001  udduudduuddu  50.908                                 1.46
101/011/002  udduuuduuddd  56.636                                 1.52
100/010/001  udduud        60.123                                 1.48

The order that is called the lowest from here on, polymorph S29
uuuuuu in 100/010/001

Heisenberg fit, E = −Σ J s·s′ over pairs of unit spins within 7.0 Å, polymorph S29: 37 orders, rms energy 80.197 meV, rms miss of an order that is left out 1.023 meV
pair   distance (Å)  pairs a cell  J (meV)  error (meV)
Cr–Cr  3.06–3.07     2             15.141   0.075
Cr–Cr  3.44–3.46     2             6.198    0.084
Cr–Cr  3.53–3.53     2             5.660    0.074
Cr–Cr  3.61–3.64     3             4.145    0.060
Cr–Cr  5.74–5.77     2             0.531    0.077
Cr–Cr  5.83–5.84     2             0.357    0.077
Cr–Cr  5.91–5.91     6             0.279    0.027
Cr–Cr  5.99–5.99     1             0.476    0.141
Cr–Cr  6.04–6.09     5             0.163    0.050
Cr–Cr  6.09–6.13     5             0.101    0.047
Cr–Cr  6.52–6.54     8             0.042    0.021
Cr–Cr  6.57–6.57     1             0.028    0.139
Cr–Cr  6.76–6.80     2             -0.158   0.108
Cr–Cr  6.86–6.90     5             0.004    0.048
Cr–Cr  6.94–6.97     5             -0.059   0.058
Cr–Cr  7.00–7.00     1             0.010    0.114

Our DFT code, HSE06, polymorph S29, the lowest order, run in supercell 100/011/002
Crystal: 52 atoms, lattice volume = 1109.012 Å³
Magnetization: 36.0000 μB (244.0000 up, 208.0000 down)
Absolute magnetization: 39.8615 μB (∫|ρ↑−ρ↓|, with the PAW one-centre terms)
E sigma→0 (E₀):  -83368.262502 eV

Our DFT code, HSE06, polymorph S29, a rival (uuuuuudddddd in 100/011/002), run in supercell 100/011/002
Crystal: 52 atoms, lattice volume = 1109.012 Å³
Magnetization: 0.0000 μB (226.0000 up, 226.0000 down)
Absolute magnetization: 39.8496 μB (∫|ρ↑−ρ↓|, with the PAW one-centre terms)
E sigma→0 (E₀):  -83368.263103 eV

That rival above the lowest order, polymorph S29. It is the closest among the orders that fit one supercell with the lowest, kept their moments before the hybrid and differ from it in the fitted pairs' alignments. The hybrid's difference is rounded to a hundredth of a meV
functional  meV a primitive cell
r²SCAN+U    0.815
HSE06       -0.300

Classical Monte Carlo on the fitted couplings, without anisotropy, polymorph S29. The order parameter m is the root of the spins' share in their strongest wavevector, and the other columns are the largest cell's. χ is from the net moment's mean square with nothing subtracted, so in a cell with a net moment it grows with the cell
T (K)  m, 432 spins  m, 1536 spins  m, 2880 spins  C (k_B a spin)  χ (μB/T a spin)  net moment / saturation  wavevector
11.4   0.883         0.872          0.873          1.13            286              0.873                    0 0 0
15.1   0.839         0.828          0.832          0.87            195              0.831                    0 0 0
20     0.789         0.755          0.764          1.01            124              0.764                    0 0 0
24.8   0.716         0.694          0.695          0.88            83.2             0.695                    0 0 0
32.8   0.571         0.530          0.531          1.38            36.6             0.530                    0 0 0
43.6   0.355         0.232          0.173          1.12            0.856            0.088                    0 0.2 0.75
53.9   0.270         0.168          0.126          0.97            0.304            0.057                    0 0.1 0.75
71.5   0.235         0.139          0.105          0.50            0.0936           0.036                    0 0.4 0.5
88.4   0.224         0.130          0.098          0.47            0.0504           0.030                    0 0.2 0.5

Peaks in that Monte Carlo, polymorph S29
spins  peak of m's variance (K)  maximum of smoothed C (K)  its height (k_B a spin)
432    34.5                      40.6                       1.50
1536   36.21                     37.8                       1.61
2880   36.74                     37.8                       1.63
peak of m's variance for 8 sets of couplings drawn from the fit's errors, each cooled through half as many temperatures, 432 spins (K): 37.91, 36.78, 8.84, 36.71, 37.29, 35.4, 37.93, 35.58
their standard deviation (K): 9.93
m at the lowest temperature (2 K), from the smallest cell to the largest: 0.980, 0.979, 0.979
the largest cell's strongest wavevector at the 45 temperatures below the peak: 0 0 0 at 45
its highest m there: 0.979

The lowest order after its own relaxation in r²SCAN+U+D4, polymorph S29
state         atoms  volume (Å³ an atom)  space group  E (eV)        gap (eV)  moments (μB)
lowest order  26     21.327               P1           -41775.40916  1.462     Cr +2.43,+2.43,+2.43,+2.85,+2.43,+2.85


Our DFT code, the lowest of the runs with spin–orbit coupling, polymorph S29. Fully relativistic potentials give this energy a zero of its own.
  R²SCAN+U gives a shell that isn't half full too little orbital moment, in an f shell by several times, so its orbital and total
  moments here are unreliable
Magnetization: |M| = 17.9952 μB,  M = (-3.7322, -17.5866, -0.7812) μB
E sigma→0 (E₀):  -41761.239640 eV
--- Hubbard shell moments (per corrected site; Tr N in electrons; μ in μ_B) ---
  shell 0 (Cr): Tr N=4.3404  μ_S=(-0.6249, -2.9438, -0.1307)  μ_L=(+0.0048, +0.0232, +0.0018)  μ=(-0.6201, -2.9205, -0.1289)
  shell 1 (Cr): Tr N=4.3402  μ_S=(-0.6253, -2.9454, -0.1307)  μ_L=(+0.0054, +0.0233, +0.0015)  μ=(-0.6199, -2.9220, -0.1292)
  shell 2 (Cr): Tr N=4.3219  μ_S=(-0.6253, -2.9474, -0.1310)  μ_L=(+0.0057, +0.0238, +0.0015)  μ=(-0.6196, -2.9236, -0.1296)
  shell 3 (Cr): Tr N=4.3781  μ_S=(-0.6447, -3.0376, -0.1348)  μ_L=(+0.0037, +0.0184, +0.0013)  μ=(-0.6409, -3.0192, -0.1335)
  shell 4 (Cr): Tr N=4.3283  μ_S=(-0.6245, -2.9436, -0.1309)  μ_L=(+0.0057, +0.0236, +0.0017)  μ=(-0.6188, -2.9200, -0.1292)
  (the other shells' lines are left out)



Our DFT code, high-frequency dielectric tensor by linear response in HSE06, polymorph S29, and the hybrid's share of exact exchange
  3.727   -0.050   -0.039
 -0.050    2.996    0.254
 -0.039    0.254    3.628
3 / trace = 3 / 10.352 = 0.29
Our DFT code warned that the k-mesh looks too coarse for this response.

On the structure relaxed in r2SCAN+EpsX+D4, polymorph S29 (26 atoms, P1, 20.78 Å³ an atom). The gaps are between the points of a coarse k-mesh, and so are upper limits
method and order              E (eV)        gap (eV)  net moment (μB)  moments (μB)
r2SCAN+EpsX+D4, lowest order  -41774.02859  4.575     18.0             Cr +2.36,+2.36,+2.36,+2.75,+2.36,+2.75
HSE06+D4, lowest order        -41689.51532  2.774     18.0             Cr +2.34,+2.33,+2.34,+2.73,+2.33,+2.73

The lowest order's own cell after that relaxation, and its moments over 0.3 μB, polymorph S29
a =   5.8463  -0.0009   0.0046  (Å; length 5.846)
b =  -0.4138   6.4825  -0.0131  (Å; length 6.496)
c =  -2.0242  -0.6054  14.2561  (Å; length 14.412)
element  fractional position   moment (μB)
Cr       0.5508 0.0904 0.1048  +2.37
Cr       0.8723 0.7635 0.7726  +2.36
Cr       0.4668 0.8578 0.8731  +2.36
Cr       0.7933 0.5317 0.5472  +2.75
Cr       0.1495 0.1877 0.2064  +2.36
Cr       0.2433 0.4149 0.4331  +2.75

Starting structure, polymorph S34, as r²SCAN+rVV10 relaxed it
atoms  volume (Å³ an atom)
26     20.901

Our DFT code, linear response in r²SCAN+U, polymorph S34, in a first state, with U in = Cr 4.0 eV, cell repeated 2×1×1
Crystal: 52 atoms, lattice volume = 1086.865 Å³
Cr (atom 20 and its equivalents): n₀ = 4.3383, χ₀ = -0.2722 eV⁻¹, χ = -0.1390 eV⁻¹, U = 3.517 eV
Cr (atom 21 and its equivalents): n₀ = 4.3785, χ₀ = -0.2891 eV⁻¹, χ = -0.1427 eV⁻¹, U = 3.546 eV
Cr (atom 22 and its equivalents): n₀ = 4.3379, χ₀ = -0.2722 eV⁻¹, χ = -0.1390 eV⁻¹, U = 3.518 eV
Cr (atom 23 and its equivalents): n₀ = 4.3784, χ₀ = -0.2890 eV⁻¹, χ = -0.1427 eV⁻¹, U = 3.546 eV
Cr (atom 24 and its equivalents): n₀ = 4.3349, χ₀ = -0.2734 eV⁻¹, χ = -0.1393 eV⁻¹, U = 3.520 eV
Cr (atom 25 and its equivalents): n₀ = 4.3345, χ₀ = -0.2734 eV⁻¹, χ = -0.1393 eV⁻¹, U = 3.520 eV

Our DFT code, linear response in r²SCAN+U, polymorph S34, in the lowest state of the search below, with U in = Cr 3.53 eV, cell repeated 2×1×1
Crystal: 52 atoms, lattice volume = 1086.865 Å³
Cr (atom 20 and its equivalents): n₀ = 4.3524, χ₀ = -0.2768 eV⁻¹, χ = -0.1404 eV⁻¹, U = 3.509 eV
Cr (atom 21 and its equivalents): n₀ = 4.3911, χ₀ = -0.2934 eV⁻¹, χ = -0.1441 eV⁻¹, U = 3.531 eV
Cr (atom 22 and its equivalents): n₀ = 4.3521, χ₀ = -0.2768 eV⁻¹, χ = -0.1404 eV⁻¹, U = 3.508 eV
Cr (atom 23 and its equivalents): n₀ = 4.3911, χ₀ = -0.2933 eV⁻¹, χ = -0.1441 eV⁻¹, U = 3.531 eV
Cr (atom 24 and its equivalents): n₀ = 4.3491, χ₀ = -0.2780 eV⁻¹, χ = -0.1406 eV⁻¹, U = 3.511 eV
Cr (atom 25 and its equivalents): n₀ = 4.3487, χ₀ = -0.2779 eV⁻¹, χ = -0.1406 eV⁻¹, U = 3.510 eV

U by element, polymorph S34. The U used comes from the state before the last search, as the mean over that element's sites, and the last column is how far it moves when recalculated in that search's lowest state
element  U used (eV)  from             change (eV)
Cr       3.53         linear response  -0.01

Occupation-matrix control in r²SCAN+U, polymorph S34, Cr with 3 electrons: 12 of 12 starts converged, and the lowest 10 end within 1 meV an ion of each other
above lowest (eV an ion)  gap (eV)  moments (μB)
0.0000                    1.75      Cr |m| 2.39 to 2.83

Our DFT code, U-ramping in r²SCAN+U, polymorph S34 (some columns)
ramp step   1: up U = 0.0000 eV  F+E_penalty+E_count = -41784.73510934 eV  (n_scf = 22, accepted)
ramp step   2: up U = 0.2500 eV  F+E_penalty+E_count = -41783.86949637 eV  (n_scf = 12, accepted)
ramp step   3: up U = 0.5000 eV  F+E_penalty+E_count = -41783.00948841 eV  (n_scf = 12, accepted)
ramp step   4: up U = 1.0000 eV  F+E_penalty+E_count = -41781.30599224 eV  (n_scf = 12, accepted)
ramp step   5: up U = 1.5000 eV  F+E_penalty+E_count = -41779.62412533 eV  (n_scf = 12, accepted)
ramp step   6: up U = 2.2500 eV  F+E_penalty+E_count = -41777.14108979 eV  (n_scf = 14, accepted)
ramp step   7: up U = 3.0000 eV  F+E_penalty+E_count = -41774.70501453 eV  (n_scf = 15, accepted)
ramp step   8: up U = 3.5300 eV  F+E_penalty+E_count = -41773.01153477 eV  (n_scf = 14, accepted)

The routes to the ground state at that U, polymorph S34. Each is named for its start, which the run is free to leave. The fillings tried have the nominal charge's count of electrons, or one within an electron of it. Where none of them beat the state that the search began with, an element's lowest filling is that state's
route                          E (eV)        gap (eV)  moments (μB)
lowest of all                  -41773.01153  1.751     Cr +2.39,+2.82,+2.39,+2.83,+2.39,+2.39
each element's lowest filling  -41773.01153  1.75      Cr +2.39,+2.83,+2.39,+2.83,+2.39,+2.39
Our code's search              -41773.01153  1.751     Cr +2.39,+2.82,+2.39,+2.83,+2.39,+2.39
U-ramping                      -41773.01153  1.751     Cr +2.39,+2.82,+2.39,+2.83,+2.39,+2.39

Unlike fillings after relaxation of the cell and atoms in r²SCAN+U+D4, polymorph S34. The spin orders are calculated on filling 1
state      atoms  volume (Å³ an atom)  space group  E (eV)        gap (eV)  moments (μB)
filling 1  26     21.507               P-1          -41775.42639  1.682     Cr +2.42,+2.86,+2.42,+2.86,+2.42,+2.42
filling 2  26     21.427               P-1          -41770.63748  2.269     Cr +0.81,+0.97,+0.81,+0.97,+2.44,+2.44

The same in HSE06+D4, polymorph S34
state      E (eV)        gap (eV)  moments (μB)
filling 1  -41689.35571  2.894     Cr +2.38,+2.78,+2.38,+2.78,+2.37,+2.37
filling 2  -41685.21092  3.087     Cr +0.80,+0.93,+0.80,+0.93,+2.38,+2.38

The primitive cell to which the supercells and wavevectors below refer, and its spins, polymorph S34
a =   6.1262   0.0354  -0.0030  (Å; length 6.126)
b =   1.2284   6.0524  -0.0039  (Å; length 6.176)
c =   0.2707   2.3325  15.0977  (Å; length 15.279)
element  fractional position   moment (μB)
Cr       0.5292 0.2286 0.1077  +2.42
Cr       0.0364 0.1621 0.2269  +2.86
Cr       0.5443 0.9632 0.5748  +2.42
Cr       0.0371 0.0303 0.4557  +2.86
Cr       0.5425 0.8698 0.7787  +2.42
Cr       0.5319 0.3212 0.9038  +2.42

Collinear spin orders in r²SCAN+U, polymorph S34: the lowest 14 of 51, each against parallel spins in its own supercell (rows of the matrix on the primitive cell)
supercell    spins         above parallel (meV a primitive cell)  gap (eV)
100/020/001  uudududdudud  11.149                                 1.76
100/011/002  uududddduduu  14.430                                 1.73
101/010/002  udddddduuuuu  27.471                                 1.72
100/011/002  uuududdddudu  27.633                                 1.77
101/010/002  uududddduduu  31.163                                 1.71
101/011/002  udududdududu  37.162                                 1.75
100/011/002  uuuuuddddddu  37.559                                 1.76
100/010/001  uudddu        38.789                                 1.76
101/011/002  uuuuuddddddu  40.727                                 1.75
100/010/001  uudduu        43.982                                 1.76
101/010/002  uudddddduuuu  44.517                                 1.72
100/010/001  uuuuud        47.550                                 1.69
100/010/001  uududu        49.495                                 1.70
101/010/002  uuuuuddddddu  50.670                                 1.75

The order that is called the lowest from here on, polymorph S34
uuuuuu in 100/010/001

Heisenberg fit, E = −Σ J s·s′ over pairs of unit spins within 7.0 Å, polymorph S34: 51 orders, rms energy 77.796 meV, rms miss of an order that is left out 2.597 meV
pair   distance (Å)  pairs a cell  J (meV)         error (meV)
Cr–Cr  3.08–3.08     2             12.178          0.146
Cr–Cr  3.47–3.47     1             7.555           0.279
Cr–Cr  3.55–3.56     4             6.011           0.098
Cr–Cr  3.60–3.60     1             5.911           0.273
Cr–Cr  3.64–3.64     1             3.974           0.269
Cr–Cr  5.72–5.72     2             0.339           0.163
Cr–Cr  5.79–5.79     2             0.212           0.144
Cr–Cr  5.81–5.81     2             0.711           0.163
Cr–Cr  5.92–5.92     2             0.314           0.142
Cr–Cr  6.04–6.04     2             0.264           0.148
Cr–Cr  6.13–6.13     6             0.169           0.044
Cr–Cr  6.15–6.15     2             0.110           0.147
Cr–Cr  6.18–6.18     6             0.097           0.044
Cr–Cr  6.44–6.45     2             0.138           0.142
Cr–Cr  6.47–6.47     1             0.063           0.226
Cr–Cr  6.62–6.63     1             0.009           0.218
Cr–Cr  6.67–6.68     2             0.009           0.138
Cr–Cr  6.79–6.79     2             -0.020          0.213
Cr–Cr  6.81–6.81     2             -0.020          0.205
Cr–Cr  6.83–6.83     1             -0.024          0.199
Cr–Cr  6.92–6.93     2             not determined
Cr–Cr  6.95–6.95     1             not determined
Cr–Cr  6.99–6.99     2             not determined

Our DFT code, HSE06, polymorph S34, the lowest order, run in supercell 100/020/001
Crystal: 52 atoms, lattice volume = 1118.390 Å³
Magnetization: 36.0000 μB (244.0000 up, 208.0000 down)
Absolute magnetization: 39.9077 μB (∫|ρ↑−ρ↓|, with the PAW one-centre terms)
E sigma→0 (E₀):  -83368.331693 eV

Our DFT code, HSE06, polymorph S34, a rival (uudududdudud in 100/020/001), run in supercell 100/020/001
Crystal: 52 atoms, lattice volume = 1118.390 Å³
Magnetization: 0.0000 μB (226.0000 up, 226.0000 down)
Absolute magnetization: 39.8678 μB (∫|ρ↑−ρ↓|, with the PAW one-centre terms)
E sigma→0 (E₀):  -83368.318754 eV

That rival above the lowest order, polymorph S34. It is the closest among the orders that fit one supercell with the lowest, kept their moments before the hybrid and differ from it in the fitted pairs' alignments. The hybrid's difference is rounded to a hundredth of a meV
functional  meV a primitive cell
r²SCAN+U    11.149
HSE06       6.470

Classical Monte Carlo on the fitted couplings, without anisotropy, polymorph S34. Those that aren't determined keep the damped fit's own values. The order parameter m is the root of the spins' share in their strongest wavevector, and the other columns are the largest cell's. χ is from the net moment's mean square with nothing subtracted, so in a cell with a net moment it grows with the cell
T (K)  m, 432 spins  m, 1536 spins  m, 3456 spins  C (k_B a spin)  χ (μB/T a spin)  net moment / saturation  wavevector
14.5   0.888         0.883          0.879          1.08            272              0.879                    0 0 0
19.2   0.848         0.837          0.835          1.08            185              0.834                    0 0 0
23.8   0.804         0.798          0.790          1.03            134              0.790                    0 0 0
31.6   0.722         0.711          0.699          1.21            78.9             0.698                    0 0 0
41.9   0.554         0.542          0.512          1.76            31.9             0.511                    0 0 0
51.8   0.317         0.205          0.151          1.20            1.43             0.112                    0 0 0
68.8   0.235         0.138          0.098          0.71            0.151            0.041                    0 0.083 0
85     0.221         0.127          0.089          0.44            0.0737           0.032                    0 0.083 0
113    0.216         0.121          0.084          0.29            0.0376           0.027                    0.167 0 0.25

Peaks in that Monte Carlo, polymorph S34
spins  peak of m's variance (K)  maximum of smoothed C (K)  its height (k_B a spin)
432    47.23                     45                         1.84
1536   47.8                      45                         1.78
3456   46.88                     45                         1.81
peak of m's variance for 8 sets of couplings drawn from the fit's errors, each cooled through half as many temperatures, 432 spins (K): 48.09, 44.27, 47.73, 47.38, 46.65, 47.39, 47.4, 46.96
their standard deviation (K): 1.18
m at the lowest temperature (2 K), from the smallest cell to the largest: 0.985, 0.985, 0.984
the largest cell's strongest wavevector at the 49 temperatures below the peak: 0 0 0 at 49
its highest m there: 0.984

The lowest order after its own relaxation in r²SCAN+U+D4, polymorph S34
state         atoms  volume (Å³ an atom)  space group  E (eV)        gap (eV)  moments (μB)
lowest order  26     21.507               P-1          -41775.42639  1.682     Cr +2.42,+2.86,+2.42,+2.86,+2.42,+2.42


Our DFT code, the lowest of the runs with spin–orbit coupling, polymorph S34. Fully relativistic potentials give this energy a zero of its own.
  R²SCAN+U gives a shell that isn't half full too little orbital moment, in an f shell by several times, so its orbital and total
  moments here are unreliable
Magnetization: |M| = 17.9952 μB,  M = (-10.0789, +14.9032, +0.3725) μB
E sigma→0 (E₀):  -41761.273346 eV
--- Hubbard shell moments (per corrected site; Tr N in electrons; μ in μ_B) ---
  shell 0 (Cr): Tr N=4.3303  μ_S=(-1.6843, +2.4905, +0.0620)  μ_L=(+0.0139, -0.0203, -0.0007)  μ=(-1.6704, +2.4702, +0.0613)
  shell 1 (Cr): Tr N=4.3690  μ_S=(-1.7462, +2.5821, +0.0645)  μ_L=(+0.0103, -0.0150, -0.0004)  μ=(-1.7359, +2.5671, +0.0641)
  shell 2 (Cr): Tr N=4.3301  μ_S=(-1.6844, +2.4906, +0.0620)  μ_L=(+0.0139, -0.0203, -0.0007)  μ=(-1.6704, +2.4703, +0.0613)
  shell 3 (Cr): Tr N=4.3690  μ_S=(-1.7462, +2.5821, +0.0645)  μ_L=(+0.0103, -0.0150, -0.0004)  μ=(-1.7359, +2.5671, +0.0641)
  shell 4 (Cr): Tr N=4.3275  μ_S=(-1.6850, +2.4914, +0.0625)  μ_L=(+0.0140, -0.0196, -0.0002)  μ=(-1.6710, +2.4718, +0.0624)
  (the other shells' lines are left out)



Our DFT code, high-frequency dielectric tensor by linear response in HSE06, polymorph S34, and the hybrid's share of exact exchange
  3.439    0.077   -0.002
  0.077    3.094   -0.033
 -0.002   -0.033    3.768
3 / trace = 3 / 10.302 = 0.291
Our DFT code warned that the k-mesh looks too coarse for this response.


The lowest order's own cell after that relaxation, and its moments over 0.3 μB, polymorph S34
a =   6.0651   0.0312  -0.0024  (Å; length 6.065)
b =   1.2123   6.0042  -0.0024  (Å; length 6.125)
c =   0.2680   2.3176  14.9486  (Å; length 15.130)
element  fractional position   moment (μB)
Cr       0.5294 0.2284 0.1075  +2.36
Cr       0.0360 0.1623 0.2270  +2.76
Cr       0.5442 0.9635 0.5750  +2.36
Cr       0.0377 0.0297 0.4556  +2.76
Cr       0.5419 0.8707 0.7785  +2.35
Cr       0.5323 0.3207 0.9041  +2.35
